# A search under pressure: RbYbAu3

DFT here is VASP in r²SCAN+rVV10.

S1 at 5 GPa, as DFT relaxed it:
Pmmn (origin choice 1); a 4.708, b 5.515, c 8.987, α 90.0, β 90.0, γ 90.0
Rb 2a 0.000 0.000 0.457
Yb 2a 0.000 0.000 0.065
Au 4e 0.500 0.242 0.215
Au 2b 0.000 0.500 0.179
Rb has 8 Au at 3.27–3.72 Å; Yb has 10 Au at 2.89–3.22 Å; Au–Au contacts of 2.67–2.85 Å.

VASP's OSZICAR for S1 at 5 GPa, and the stress from its OUTCAR, to which the script adds a correction for the finite basis (the Pulay stress):
       N       E                     dE             d eps       ncg     rms          rms(c)
DAV:   1     0.448196213111E+04    0.44820E+04   -0.85853E+04 17634   0.829E+03
DAV:   2     0.117698205361E+04   -0.33050E+04   -0.31107E+04 13710   0.250E+03
DAV:   3    -0.103899182366E+03   -0.12809E+04   -0.12279E+04 15660   0.893E+02
DAV:   4    -0.426240886496E+03   -0.32234E+03   -0.29973E+03 18405   0.423E+02
DAV:   5    -0.479815924393E+03   -0.53575E+02   -0.50109E+02 19602   0.173E+02
DAV:   6    -0.489904305829E+03   -0.10088E+02   -0.98358E+01 19854   0.864E+01    0.335E+02
DAV:   7    -0.408066503824E+03    0.81838E+02   -0.47309E+01 18135   0.766E+01    0.150E+02
DAV:   8    -0.405307915569E+03    0.27586E+01   -0.13051E+01 20160   0.494E+01    0.500E+01
DAV:   9    -0.404435062500E+03    0.87285E+00   -0.51620E+00 19602   0.176E+01    0.368E+01
DAV:  10    -0.403043721324E+03    0.13913E+01   -0.62292E+00 19152   0.249E+01    0.340E+01
DAV:  11    -0.403278022989E+03   -0.23430E+00   -0.15938E+00 19656   0.105E+01    0.335E+01
DAV:  12    -0.403284912117E+03   -0.68891E-02   -0.37136E-01 19944   0.586E+00    0.381E+01
DAV:  13    -0.403235956821E+03    0.48955E-01   -0.12419E-01 19449   0.485E+00    0.320E+01
DAV:  14    -0.403341973170E+03   -0.10602E+00   -0.10043E+00 18351   0.142E+01    0.557E+00
DAV:  15    -0.403433499578E+03   -0.91526E-01   -0.27243E-01 19530   0.349E+00    0.738E+00
DAV:  16    -0.403317102078E+03    0.11640E+00   -0.77454E-02 20016   0.363E+00    0.607E+00
DAV:  17    -0.403213195960E+03    0.10391E+00   -0.10543E-01 18585   0.422E+00    0.538E+00
DAV:  18    -0.403187196365E+03    0.26000E-01   -0.55282E-02 20160   0.324E+00    0.642E+00
DAV:  19    -0.403190892995E+03   -0.36966E-02   -0.32191E-02 20106   0.119E+00    0.675E+00
DAV:  20    -0.403190579557E+03    0.31344E-03   -0.54269E-03 20160   0.678E-01    0.639E+00
DAV:  21    -0.403192678921E+03   -0.20994E-02   -0.25758E-03 17010   0.113E+00    0.439E+00
DAV:  22    -0.403193164415E+03   -0.48549E-03   -0.13799E-02 16470   0.224E+00    0.294E+00
DAV:  23    -0.403188711733E+03    0.44527E-02   -0.76477E-03 19827   0.990E-01    0.323E+00
DAV:  24    -0.403186939271E+03    0.17725E-02   -0.12238E-03 18783   0.542E-01    0.248E+00
DAV:  25    -0.403187907193E+03   -0.96792E-03   -0.55957E-04 20160   0.286E-01    0.207E+00
DAV:  26    -0.403186110737E+03    0.17965E-02   -0.26299E-03 18351   0.747E-01    0.808E-01
DAV:  27    -0.403186202833E+03   -0.92095E-04   -0.92066E-04 18900   0.325E-01    0.771E-01
DAV:  28    -0.403185872387E+03    0.33045E-03   -0.17879E-04 18594   0.205E-01    0.865E-01
DAV:  29    -0.403185900297E+03   -0.27910E-04   -0.70126E-05 17001   0.616E-02    0.884E-01
DAV:  30    -0.403186198079E+03   -0.29778E-03   -0.40089E-05 10755   0.114E-01    0.779E-01
DAV:  31    -0.403185775518E+03    0.42256E-03   -0.48937E-04 17298   0.239E-01    0.119E+00
DAV:  32    -0.403185356435E+03    0.41908E-03   -0.15049E-04 17478   0.177E-01    0.125E+00
DAV:  33    -0.403185081316E+03    0.27512E-03   -0.42488E-05 11394   0.123E-01    0.102E+00
DAV:  34    -0.403184853559E+03    0.22776E-03   -0.48268E-05 13482   0.130E-01    0.695E-01
DAV:  35    -0.403184424393E+03    0.42917E-03   -0.14093E-04 14688   0.247E-01    0.417E-01
DAV:  36    -0.403184227722E+03    0.19667E-03   -0.15622E-04 16857   0.180E-01    0.377E-01
DAV:  37    -0.403184167590E+03    0.60132E-04   -0.10769E-04 16155   0.102E-01    0.487E-01
DAV:  38    -0.403184184460E+03   -0.16870E-04   -0.67626E-05 15732   0.620E-02    0.534E-01
DAV:  39    -0.403184158171E+03    0.26289E-04   -0.55970E-06  8361   0.537E-02    0.539E-01
DAV:  40    -0.403184100861E+03    0.57310E-04   -0.31270E-05 12411   0.171E-01    0.538E-01
DAV:  41    -0.403184110137E+03   -0.92761E-05   -0.85772E-05 15777   0.874E-02    0.610E-01
DAV:  42    -0.403184110658E+03   -0.52036E-06   -0.17110E-05 11493   0.408E-02
   1 F= -.40318411E+03 E0= -.40316886E+03  d E =-.304932E-01
  in kB      55.81865    56.11809    55.66529     0.00000     0.00000     0.00000
  external pressure =       55.87 kB  Pullay stress =        0.00 kB

YbAu2 at 5 GPa, as DFT relaxed it:
I4/mmm; a 3.610, b 3.610, c 8.950, α 90.0, β 90.0, γ 90.0
Yb 2a 0.000 0.000 0.000
Au 4e 0.000 0.000 0.667
Yb has 10 Au at 2.96–2.98 Å; Au–Au contacts of 2.95–2.99 Å.

VASP's OSZICAR for YbAu2 at 5 GPa, and the stress from its OUTCAR, to which the script adds a correction for the finite basis (the Pulay stress):
       N       E                     dE             d eps       ncg     rms          rms(c)
DAV:   1    -0.137890109042E+03   -0.13789E+03   -0.14238E+01 24960   0.793E+01    0.198E+01
DAV:   2    -0.135936261064E+03    0.19538E+01   -0.55200E+00 27224   0.189E+02    0.489E+00
DAV:   3    -0.136041759913E+03   -0.10550E+00   -0.12508E+00 33448   0.139E+01    0.588E+00
DAV:   4    -0.135976832656E+03    0.64927E-01   -0.23407E-01 34020   0.715E+00    0.495E+00
DAV:   5    -0.135982736200E+03   -0.59035E-02   -0.16379E-02 35184   0.138E+00    0.464E+00
DAV:   6    -0.135991852167E+03   -0.91160E-02   -0.25070E-02 34216   0.316E+00    0.253E+00
DAV:   7    -0.135977125756E+03    0.14726E-01   -0.28895E-01 28704   0.699E+00    0.161E+00
DAV:   8    -0.135973683200E+03    0.34426E-02   -0.10426E-02 34536   0.121E+00    0.164E+00
DAV:   9    -0.135973853445E+03   -0.17024E-03   -0.77434E-04 30996   0.230E-01    0.161E+00
DAV:  10    -0.135973397526E+03    0.45592E-03   -0.20123E-04 31136   0.168E-01    0.156E+00
DAV:  11    -0.135972887460E+03    0.51007E-03   -0.10249E-03 32000   0.572E-01    0.152E+00
DAV:  12    -0.135972429546E+03    0.45791E-03   -0.83145E-04 33944   0.449E-01    0.212E+00
DAV:  13    -0.135973012826E+03   -0.58328E-03   -0.39679E-04 29384   0.294E-01    0.269E+00
DAV:  14    -0.135972943350E+03    0.69476E-04   -0.28856E-05 32336   0.644E-02    0.266E+00
DAV:  15    -0.135972271747E+03    0.67160E-03   -0.79245E-04 30128   0.523E-01    0.115E+00
DAV:  16    -0.135971841207E+03    0.43054E-03   -0.71028E-04 33744   0.415E-01    0.898E-01
DAV:  17    -0.135971597488E+03    0.24372E-03   -0.35825E-04 28924   0.313E-01    0.100E+00
DAV:  18    -0.135971369860E+03    0.22763E-03   -0.52591E-04 32040   0.354E-01    0.110E+00
DAV:  19    -0.135971312091E+03    0.57769E-04   -0.10973E-04 30668   0.163E-01    0.938E-01
DAV:  20    -0.135971286812E+03    0.25278E-04   -0.83324E-05 30704   0.182E-01    0.320E-01
DAV:  21    -0.135971281390E+03    0.54229E-05   -0.22127E-05 30248   0.572E-02    0.172E-01
DAV:  22    -0.135971275770E+03    0.56192E-05   -0.69764E-06 20968   0.433E-02    0.960E-02
DAV:  23    -0.135971270678E+03    0.50921E-05   -0.25235E-05 26488   0.104E-01    0.170E-01
DAV:  24    -0.135971265249E+03    0.54294E-05   -0.15074E-05 23260   0.588E-02    0.866E-02
DAV:  25    -0.135971264712E+03    0.53641E-06   -0.99040E-07 14396   0.139E-02
   1 F= -.13597126E+03 E0= -.13596280E+03  d E =-.169212E-01
  in kB      44.99578    44.99578    43.76130     0.00000     0.00000    -0.00000
  external pressure =       44.58 kB  Pullay stress =        0.00 kB

RbAu at 5 GPa, as DFT relaxed it:
Pbcm; a 6.304, b 12.281, c 5.520, α 90.0, β 90.0, γ 90.0
Rb 4d 0.663 0.015 0.250
Rb 4d 0.917 0.334 0.250
Au 4c 0.444 0.250 0.000
Au 4d 0.171 0.102 0.250
Rb has 8 Au at 3.27–3.74 Å; Au–Au contacts of 2.76–2.86 Å.

VASP's OSZICAR for RbAu at 5 GPa, and the stress from its OUTCAR, to which the script adds a correction for the finite basis (the Pulay stress):
       N       E                     dE             d eps       ncg     rms          rms(c)
DAV:   1    -0.525610099874E+03   -0.52561E+03   -0.61289E+00 10222   0.218E+01    0.646E+01
DAV:   2    -0.525625284244E+03   -0.15184E-01   -0.95697E-01 12312   0.901E+00    0.510E+01
DAV:   3    -0.525771888424E+03   -0.14660E+00   -0.15539E+00 11076   0.704E+00    0.144E+02
DAV:   4    -0.525541856666E+03    0.23003E+00   -0.18360E+00 11732   0.659E+00    0.952E+00
DAV:   5    -0.525589715007E+03   -0.47858E-01   -0.44344E-01 11804   0.317E+00    0.460E+00
DAV:   6    -0.525599616658E+03   -0.99017E-02   -0.95574E-02 11864   0.182E+00    0.905E+00
DAV:   7    -0.525600369196E+03   -0.75254E-03   -0.16717E-02 12602   0.755E-01    0.708E+00
DAV:   8    -0.525600442697E+03   -0.73501E-04   -0.41653E-03 11784   0.362E-01    0.704E+00
DAV:   9    -0.525599861169E+03    0.58153E-03   -0.19884E-03 11322   0.353E-01    0.382E+00
DAV:  10    -0.525602311386E+03   -0.24502E-02   -0.17313E-02 10952   0.350E-01    0.972E+00
DAV:  11    -0.525601193390E+03    0.11180E-02   -0.48569E-03 10812   0.309E-01    0.819E+00
DAV:  12    -0.525600170479E+03    0.10229E-02   -0.20815E-03 12084   0.166E-01    0.484E+00
DAV:  13    -0.525599929431E+03    0.24105E-03   -0.86185E-04 10896   0.106E-01    0.293E+00
DAV:  14    -0.525599795877E+03    0.13355E-03   -0.18614E-03 10712   0.134E-01    0.823E-01
DAV:  15    -0.525599820515E+03   -0.24637E-04   -0.31583E-04  8182   0.916E-02    0.663E-01
DAV:  16    -0.525599826247E+03   -0.57327E-05   -0.60516E-05  6848   0.387E-02    0.256E-02
DAV:  17    -0.525599833436E+03   -0.71885E-05   -0.32319E-05  5050   0.266E-02    0.304E-01
DAV:  18    -0.525599830770E+03    0.26653E-05   -0.33054E-06  3744   0.202E-02
   1 F= -.52559983E+03 E0= -.52558998E+03  d E =-.197080E-01
  in kB      47.06238    46.73040    56.37677     0.00000     0.00000    -0.00000
  external pressure =       50.06 kB  Pullay stress =        0.00 kB
